# The study of a defect for S2: KLuBr4

Its self-consistent runs, the preliminary ones and those for corrections included. Energies and band edges depend on the cutoff and k-points, and different programs and functionals share no zero. A gap that is reported also takes in k-points off these meshes
| Program | Functional | Cutoff (eV) | Cell | Å³/atom | k-points | Energy (eV) | Band edges on its mesh (eV) | Pressure (GPa) | Largest force (eV/Å) |
| --- | --- | --- | --- | --- | --- | --- | --- | --- | --- |
| Our DFT code | r2scan+rvv10 | 500 | K4Lu4Br16 | 33.691 | 6 | −109843.32368 | 2.3522 7.0480 | −0.185 | 0.0515 |
| Our DFT code | r2scan+rvv10 | 500 | K4Lu4Br16 | 33.539 | 6 | −109843.32695 | 2.3945 7.0970 | 0.005 | 0.0060 |
| Our DFT code | r2scan+rvv10 | 500 | K4Lu4Br16 | 33.539 | 21 | −109843.32723 | 2.3945 7.0886 | 0.005 | 0.0061 |
| Our DFT code | r2scan (the frozen core as stored) | 500 | K4Lu4Br16 | 33.539 | 6 | −109880.01508 | 2.4020 7.1315 | 0.658 | 0.0171 |
| Our DFT code | r2scan (the frozen core as stored) | 500 | K4Lu4Br16 | 33.539 | 21 | −109880.01533 | 2.4020 7.1241 | 0.658 | 0.0171 |
| Our DFT code | r2scan (the frozen core as stored) | 500 | K4Lu4Br16 | 33.539 | 21 | −109880.01533 | 2.4020 7.1241 |  |  |
| Our DFT code | hse06 (the frozen core as stored) | 500 | K4Lu4Br16 | 33.539 | 4 | −109690.79692 | 1.9533 7.4800 |  |  |
| Our DFT code | r2scan (the frozen core as stored) | 500 | K4Lu4Br16 | 33.539 | 12 | −109880.01532 | 2.4020 7.1237 | 0.658 | 0.0171 |
| VASP | r2scan | 330 | K4Lu4Br16 | 33.539 | 12 | −437.77863 |  | 0.811 | 0.0278 |
| VASP | r2scan+rvv10 | 330 | K4Lu4Br16 | 33.539 | 12 | −430.15489 |  | 0.212 | 0.0405 |
| Our DFT code | r2scan | 500 | K4Lu4Br16 | 33.539 | 6 | −109880.01983 | 2.4073 7.1351 | 0.676 | 0.0160 |
| Our DFT code | r2scan | 500 | K4Lu4Br16 | 33.539 | 21 | −109880.02009 | 2.4073 7.1277 | 0.676 | 0.0160 |
| Our DFT code | r2scan | 500 | K4Lu4Br16 | 33.539 | 6 | −109880.01983 | 2.4073 7.1351 |  |  |
| Our DFT code | r2scan | 500 | K4Lu4Br16 | 33.539 | 7 | −109880.01983 | 2.4073 7.1350 |  |  |
| VASP | r2scan+rvv10 | 330 | K1 | 76.265 | 35 | −5.71402 |  | −0.085 | 0.0000 |
| VASP | r2scan+rvv10 | 330 | Lu2 | 28.982 | 95 | −74.58813 |  | −0.644 | 0.0000 |
| VASP | r2scan+rvv10 | 330 | Mg2 | 22.578 | 105 | −8.04209 |  | −0.429 | 0.0000 |
| Our DFT code | r2scan+rvv10 (spin) | 500 | Lu2Br6 | 36.146 | 14 | −46247.11434 | 1.7738 6.4615 | −0.588 | 0.0665 |
| Our DFT code | r2scan+rvv10 | 500 | Lu2Br6 | 32.481 | 10 | −46247.20155 | 3.0421 7.4680 | 0.110 | 0.0125 |
| Our DFT code | r2scan+rvv10 | 500 | Lu2Br6 | 32.677 | 10 | −46247.20200 | 2.9685 7.4154 | 0.001 | 0.0007 |
| Our DFT code | r2scan+rvv10 | 500 | Lu2Br6 | 32.677 | 55 | −46247.20237 | 2.9685 7.2463 | 0.001 | 0.0007 |
| Our DFT code | r2scan+rvv10 (spin) | 500 | K8Lu4Br20 | 30.906 | 6 | −127192.64953 | 3.0545 7.8544 | −0.629 | 0.0583 |
| Our DFT code | r2scan+rvv10 | 500 | K8Lu4Br20 | 29.704 | 5 | −127192.74566 | 3.4355 8.2111 | 0.077 | 0.0270 |
| Our DFT code | r2scan+rvv10 | 500 | K8Lu4Br20 | 29.704 | 16 | −127192.74663 | 3.4354 8.2035 | 0.077 | 0.0267 |
| Our DFT code | r2scan+rvv10 (spin) | 500 | K4Br12 | 33.009 | 10 | −39681.20684 | 1.5678 3.9911 | −0.640 | 0.0572 |
| Our DFT code | r2scan+rvv10 | 500 | K4Br12 | 31.429 | 6 | −39681.26443 | 2.0163 4.3978 | 0.055 | 0.0139 |
| Our DFT code | r2scan+rvv10 | 500 | K4Br12 | 31.429 | 24 | −39681.26421 | 2.0163 4.4145 | 0.055 | 0.0136 |
| Our DFT code | r2scan+rvv10 (spin) | 500 | Mg1Br2 | 27.920 | 24 | −7514.06580 | 1.7303 6.9345 | −0.557 | 0.0252 |
| Our DFT code | r2scan+rvv10 | 500 | Mg1Br2 | 26.552 | 12 | −7514.07469 | 2.3381 7.5080 | 0.091 | 0.0123 |
| Our DFT code | r2scan+rvv10 | 500 | Mg1Br2 | 26.535 | 17 | −7514.07515 | 2.3811 7.4965 | −0.013 | 0.0063 |
| Our DFT code | r2scan+rvv10 | 500 | Mg1Br2 | 26.535 | 69 | −7514.07694 | 2.3803 7.4961 | −0.027 | 0.0073 |

Its other runs
| Program | Run | Functional | Cutoff or basis | Atoms | k-mesh | Charge | Energy (eV) | Levels round the gap (eV) |
| --- | --- | --- | --- | --- | --- | --- | --- | --- |
| VASP | supercell | pbesol | 300 eV | 48 | one point |  | −193.94926 | −1.447 −1.391 2.869 2.901 |
| VASP | supercell | pbesol | 300 eV | 48 | one point | -1 | −188.12910 | −1.061 −1.008 2.679 2.780 |
| VASP | supercell | pbesol | 300 eV | 48 | one point | +1 | −186.61891 | −1.334 −1.294 0.388 2.847 |
| VASP | supercell | pbesol | 300 eV | 48 | one point | +1 | −186.16422 | −1.323 −1.292 −0.368 2.967 |
| VASP | supercell | pbesol | 300 eV | 48 | one point | +1 | −186.68694 | −1.334 −1.272 0.435 2.812 |
| VASP | supercell | pbesol | 300 eV | 48 | one point | -1 | −188.12334 | −1.160 −0.992 2.691 2.776 |
| VASP | supercell | pbesol | 300 eV | 48 | one point |  | −187.16599 | −1.378 −1.357 2.850 2.926; −1.404 −1.356 −0.714 2.851 |
| VASP | supercell | pbesol | 300 eV | 48 | one point |  | −187.16859 | −1.376 −1.341 2.846 2.921; −1.404 −1.340 −0.713 2.846 |
| VASP | supercell | pbesol | 300 eV | 48 | one point |  | −187.16668 | −1.377 −1.357 2.851 2.927; −1.405 −1.356 −0.710 2.851 |
| VASP | supercell | r2scan+rvv10 | 330 eV | 48 | one point |  | −860.31187 | −1.740 −1.681 3.088 3.111 |
| VASP | supercell | r2scan+rvv10 | 330 eV | 48 | one point | -1 | −824.28700 | −1.414 −1.240 2.873 2.961 |
| VASP | supercell | r2scan+rvv10 | 330 eV | 48 | one point | +1 | −822.01116 | −1.613 −1.575 0.189 3.057 |
| VASP | supercell | r2scan+rvv10 | 330 eV | 48 | one point |  | −823.12592 | −1.686 −1.638 3.053 3.129; −1.689 −1.636 −0.751 3.053 |
| VASP | supercell | pbesol | 300 eV | 48 | one point |  | −193.94703 | −1.446 −1.395 2.874 2.888 |
